# A search for surface states for ZnSb4O7: ZnSb12O19

Its self-consistent runs, the preliminary ones and those for corrections included. Energies and band edges depend on the program, functional, cutoff and k-points. A gap that is reported also takes in k-points off these meshes
| Program | Functional | Cutoff (eV) | Cell | Å³/atom | k-points | Energy (eV) | Band edges on its mesh (eV) | Pressure (GPa) | Largest force (eV/Å) |
| --- | --- | --- | --- | --- | --- | --- | --- | --- | --- |
| Our DFT code | r2scan+rvv10 | 500 | Zn2Sb8O14 | 15.735 | 19 | −66580.27076 | 7.8474 10.4826 | −0.567 | 0.1085 |
| Our DFT code | r2scan+rvv10 | 500 | Zn2Sb8O14 | 15.735 | 61 | −66580.27081 | 7.8612 10.4113 | −0.567 | 0.1085 |
| Our DFT code | r2scan+rvv10 | 500 | Zn2Sb8O14 | 15.735 | 19 | −66580.27076 | 7.8474 10.4826 |  |  |
| Our DFT code | r2scan+rvv10 | 500 | Sb16O28Zn4 | 34.652 | 4 | −133156.01198 | 1.0021 3.3285 | 0.198 | 0.6960 |
| Our DFT code | r2scan+rvv10 | 500 | Sb16O28Zn4 | 34.652 | 5 | −133156.00508 | 1.0022 3.3505 | 0.199 | 0.6945 |
| Our DFT code | r2scan+rvv10 | 500 | Zn2Sb8O14 | 15.735 | 19 | −66580.27079 | 7.8474 10.4527 | −0.567 | 0.1085 |
| Our DFT code | r2scan+rvv10 | 500 | O28Sb16Zn4 | 33.662 | 4 | −133156.50671 | 0.4938 3.3446 | −0.295 | 0.5378 |
| Our DFT code | r2scan+rvv10 | 500 | O28Sb16Zn4 | 33.662 | 5 | −133156.49649 | 0.4779 3.3453 | −0.294 | 0.5383 |
| Our DFT code | r2scan+rvv10 | 500 | Zn2Sb8O14 | 15.735 | 23 | −66580.27075 | 7.8474 10.4595 | −0.567 | 0.1085 |
| Our DFT code | r2scan+rvv10 | 500 | O28Sb16Zn4 | 29.054 | 5 | −133156.78600 | 1.7410 4.4968 | 0.099 | 0.0164 |
| Our DFT code | r2scan+rvv10 | 500 | O28Sb16Zn4 | 29.054 | 5 | −133156.77658 | 1.7413 4.4972 | 0.100 | 0.0163 |
| Our DFT code | r2scan+rvv10 | 500 | Zn2Sb8O14 | 15.735 | 14 | −66580.27091 | 7.8474 10.5392 | −0.567 | 0.1086 |
| Our DFT code | r2scan+rvv10 | 500 | Sb16O28Zn4 | 32.548 | 4 | −133155.36067 | 0.8944 3.4288 | −0.247 | 0.0115 |
| Our DFT code | r2scan+rvv10 | 500 | Sb16O28Zn4 | 32.548 | 5 | −133155.35114 | 0.8947 3.4558 | −0.246 | 0.0117 |
| Our DFT code | r2scan+rvv10 | 500 | Zn2Sb8O14 | 15.735 | 19 | −66580.27084 | 7.8694 10.4595 | −0.567 | 0.1085 |
| Our DFT code | r2scan+rvv10 | 500 | O42Sb24Zn6 | 27.687 | 4 | −199736.87676 | 1.9190 4.6607 | −0.070 | 0.3971 |
| Our DFT code | r2scan+rvv10 | 500 | O42Sb24Zn6 | 27.687 | 5 | −199736.86502 | 1.9189 4.6990 | −0.068 | 0.3994 |
